# A comparison of methods: Mg2SbP3O12

The nominal charges in Mg2SbP3O12 are Mg +2, Sb +5, P +5 and O -2.

VASP's OUTCAR for polymorph S3, relaxed in r2SCAN+D3(BJ)
  FREE ENERGIE OF THE ION-ELECTRON SYSTEM (eV)
  ---------------------------------------------------
  free  energy   TOTEN  =      -356.15722268 eV
  energy  without entropy=     -356.15722268  energy(sigma->0) =     -356.15722268
 Edisp (eV)   -2.95994
  in kB      -2.20098    -2.21992    -2.43962     0.00000    -0.00000    -0.16120
  external pressure =       -2.29 kB  Pullay stress =        0.00 kB
 VOLUME and BASIS-vectors are now :
 -----------------------------------------------------------------------------
  energy-cutoff  :      600.00
  volume of cell :      437.03
      direct lattice vectors                 reciprocal lattice vectors
     2.503592250 -0.000000000 -5.625289946     0.103591490 -0.062165290 -0.131664173
    -7.154145164 -0.000000000 -5.628779181    -0.103527274  0.062165290 -0.046075862
     4.828868707  8.043073592  0.001744617    -0.000000000  0.124330579 -0.000000000
  length of vectors
     6.157260847  9.103018625  9.381311680     0.178692961  0.129249390  0.124330579

VASP's OUTCAR for polymorph S3, relaxed in r2SCAN+D4
  FREE ENERGIE OF THE ION-ELECTRON SYSTEM (eV)
  ---------------------------------------------------
  free  energy   TOTEN  =      -355.96269314 eV
  energy  without entropy=     -355.96269314  energy(sigma->0) =     -355.96269314
  Edisp (eV):   -2.76161
  in kB      -2.13180    -2.15211    -2.35359    -0.00000    -0.00000    -0.15618
  external pressure =       -2.21 kB  Pullay stress =        0.00 kB
 VOLUME and BASIS-vectors are now :
 -----------------------------------------------------------------------------
  energy-cutoff  :      600.00
  volume of cell :      437.60
      direct lattice vectors                 reciprocal lattice vectors
     2.504659146 -0.000000000 -5.627215062     0.103562879 -0.062107133 -0.131612224
    -7.153861635 -0.000000000 -5.629222603    -0.103525945  0.062107133 -0.046079136
     4.829260391  8.050605022  0.001003771    -0.000000000  0.124214267 -0.000000000
  length of vectors
     6.159453449  9.103069999  9.387970928     0.178617870  0.129221531  0.124214267

VASP's OUTCAR for polymorph S3, relaxed in r2SCAN+rVV10
  FREE ENERGIE OF THE ION-ELECTRON SYSTEM (eV)
  ---------------------------------------------------
  free  energy   TOTEN  =      -346.44666276 eV
  energy  without entropy=     -346.44666276  energy(sigma->0) =     -346.44666276
  in kB      -2.56594    -2.73914    -2.31755    -0.00000     0.00000     0.24765
  external pressure =       -2.54 kB  Pullay stress =        0.00 kB
 VOLUME and BASIS-vectors are now :
 -----------------------------------------------------------------------------
  energy-cutoff  :      600.00
  volume of cell :      437.77
      direct lattice vectors                 reciprocal lattice vectors
     2.506357717  0.000000000 -5.629610229     0.103547076  0.062106474 -0.131532017
    -7.152210471  0.000000000 -5.630495915    -0.103530788 -0.062106474 -0.046092923
    -4.829284094  8.050690439 -0.000442843     0.000000000  0.124212949  0.000000000
  length of vectors
     6.162332378  9.102560017  9.388056327     0.178549384  0.129230011  0.124212949

VASP's OUTCAR for polymorph S2, relaxed in r2SCAN+D3(BJ)
  FREE ENERGIE OF THE ION-ELECTRON SYSTEM (eV)
  ---------------------------------------------------
  free  energy   TOTEN  =      -356.04013183 eV
  energy  without entropy=     -356.04013183  energy(sigma->0) =     -356.04013183
 Edisp (eV)   -2.67741
  in kB      -1.64268    -1.79830    -1.94982     0.02799     0.02327    -0.02508
  external pressure =       -1.80 kB  Pullay stress =        0.00 kB
 VOLUME and BASIS-vectors are now :
 -----------------------------------------------------------------------------
  energy-cutoff  :      600.00
  volume of cell :      482.84
      direct lattice vectors                 reciprocal lattice vectors
     4.897180218 -0.000233488 -0.001624046     0.204199001 -0.000137072 -0.000407675
     0.005596068  8.337084421 -0.000160085     0.000000773  0.119945722 -0.014915086
     0.024597681  1.470572872 11.826210015     0.000028042  0.000001605  0.084557686
  length of vectors
     4.897180493  8.337086300 11.917316516     0.204199453  0.120869500  0.084557690

VASP's OUTCAR for polymorph S2, relaxed in r2SCAN+D4
  FREE ENERGIE OF THE ION-ELECTRON SYSTEM (eV)
  ---------------------------------------------------
  free  energy   TOTEN  =      -355.89433899 eV
  energy  without entropy=     -355.89433899  energy(sigma->0) =     -355.89433899
  Edisp (eV):   -2.52696
  in kB      -1.40153    -1.59379    -1.61874     0.04366     0.03841    -0.03080
  external pressure =       -1.54 kB  Pullay stress =        0.00 kB
 VOLUME and BASIS-vectors are now :
 -----------------------------------------------------------------------------
  energy-cutoff  :      600.00
  volume of cell :      483.72
      direct lattice vectors                 reciprocal lattice vectors
     4.898370445 -0.000435409 -0.001337639     0.204149399 -0.000128607 -0.000419273
     0.005254002  8.342556978 -0.000734218     0.000006588  0.119866011 -0.014893170
     0.025236677  1.470720540 11.836940668     0.000023070  0.000007420  0.084480317
  length of vectors
     4.898370647  8.342558665 11.927984749     0.204149870  0.120787695  0.084480321

VASP's OUTCAR for polymorph S2, relaxed in r2SCAN+rVV10
  FREE ENERGIE OF THE ION-ELECTRON SYSTEM (eV)
  ---------------------------------------------------
  free  energy   TOTEN  =      -346.28463618 eV
  energy  without entropy=     -346.28463618  energy(sigma->0) =     -346.28463618
  in kB      -2.04369    -2.13975    -2.51319     0.04330    -0.01182    -0.02624
  external pressure =       -2.23 kB  Pullay stress =        0.00 kB
 VOLUME and BASIS-vectors are now :
 -----------------------------------------------------------------------------
  energy-cutoff  :      600.00
  volume of cell :      483.03
      direct lattice vectors                 reciprocal lattice vectors
     4.896533985  0.000021940  0.002284420     0.204226270 -0.000145741 -0.000379674
     0.005953051  8.330365722  0.004456735     0.000006382  0.120050680 -0.014833508
     0.023060767  1.463282313 11.842659452    -0.000039397 -0.000045150  0.084446148
  length of vectors
     4.896534518  8.330369041 11.932741086     0.204226675  0.120963626  0.084446170

VASP's OUTCAR for polymorph S4, relaxed in r2SCAN+D3(BJ)
  FREE ENERGIE OF THE ION-ELECTRON SYSTEM (eV)
  ---------------------------------------------------
  free  energy   TOTEN  =      -355.94603607 eV
  energy  without entropy=     -355.94603607  energy(sigma->0) =     -355.94603607
 Edisp (eV)   -2.63638
  in kB      -1.79287    -1.72467    -1.90288     0.06756    -0.00548     0.01462
  external pressure =       -1.81 kB  Pullay stress =        0.00 kB
 VOLUME and BASIS-vectors are now :
 -----------------------------------------------------------------------------
  energy-cutoff  :      600.00
  volume of cell :      489.79
      direct lattice vectors                 reciprocal lattice vectors
     4.899870189 -0.000603619 -0.007171679     0.204148396  0.000137082  0.041909153
    -0.006359984  8.390288022  0.003536737     0.000055642  0.119173665  0.027985576
    -2.444386097 -2.797159714 11.916273777     0.000122848 -0.000035288  0.083935767
  length of vectors
     4.899875475  8.390291178 12.481855094     0.208405767  0.122415514  0.083935864

VASP's OUTCAR for polymorph S4, relaxed in r2SCAN+D4
  FREE ENERGIE OF THE ION-ELECTRON SYSTEM (eV)
  ---------------------------------------------------
  free  energy   TOTEN  =      -355.80602687 eV
  energy  without entropy=     -355.80602687  energy(sigma->0) =     -355.80602687
  Edisp (eV):   -2.49203
  in kB      -1.98099    -2.10855    -1.99225    -0.02022    -0.11699    -0.01571
  external pressure =       -2.03 kB  Pullay stress =        0.00 kB
 VOLUME and BASIS-vectors are now :
 -----------------------------------------------------------------------------
  energy-cutoff  :      600.00
  volume of cell :      490.49
      direct lattice vectors                 reciprocal lattice vectors
     4.901452492  0.000007298 -0.003323150     0.204049442  0.000109139  0.041721837
    -0.005316119  8.394115528  0.004041652     0.000018780  0.119117624  0.027960353
    -2.436153435 -2.798017123 11.921841416     0.000056871 -0.000040352  0.083881810
  length of vectors
     4.901453618  8.394118184 12.485753727     0.208271214  0.122355180  0.083881839

VASP's OUTCAR for polymorph S4, relaxed in r2SCAN+rVV10
  FREE ENERGIE OF THE ION-ELECTRON SYSTEM (eV)
  ---------------------------------------------------
  free  energy   TOTEN  =      -346.18943052 eV
  energy  without entropy=     -346.18943052  energy(sigma->0) =     -346.18943052
  in kB      -2.10397    -2.21780    -2.08881    -0.07357     0.05733    -0.00279
  external pressure =       -2.14 kB  Pullay stress =        0.00 kB
 VOLUME and BASIS-vectors are now :
 -----------------------------------------------------------------------------
  energy-cutoff  :      600.00
  volume of cell :      490.07
      direct lattice vectors                 reciprocal lattice vectors
     4.900176815  0.000087503  0.001367386     0.204062650  0.000148127  0.041628241
    -0.005477203  8.386672488 -0.002993164    -0.000009934  0.119246776  0.027967019
    -2.430706659 -2.797058727 11.925335872    -0.000023401  0.000029913  0.083857327
  length of vectors
     4.900177007  8.386674810 12.487814382     0.208265449  0.122482439  0.083857335

VASP's OUTCAR for polymorph F1, relaxed in r2SCAN+D3(BJ)
  FREE ENERGIE OF THE ION-ELECTRON SYSTEM (eV)
  ---------------------------------------------------
  free  energy   TOTEN  =      -356.48421072 eV
  energy  without entropy=     -356.48421072  energy(sigma->0) =     -356.48421072
 Edisp (eV)   -3.30124
  in kB      -2.38401    -2.18295    -2.36288    -0.02791    -0.09740    -0.01238
  external pressure =       -2.31 kB  Pullay stress =        0.00 kB
 VOLUME and BASIS-vectors are now :
 -----------------------------------------------------------------------------
  energy-cutoff  :      600.00
  volume of cell :      395.03
      direct lattice vectors                 reciprocal lattice vectors
     7.814517639  0.001870672 -0.000718254     0.127953992  0.069675965  0.040470380
    -3.781066013  6.943506647  0.000172162    -0.000027222  0.144002669  0.078875372
    -0.131199573 -3.987248615  7.279469600     0.000012626  0.000003469  0.137374774
  length of vectors
     7.814517896  7.906247200  8.300966359     0.151211163  0.164189201  0.137374774

VASP's OUTCAR for polymorph F1, relaxed in r2SCAN+D4
  FREE ENERGIE OF THE ION-ELECTRON SYSTEM (eV)
  ---------------------------------------------------
  free  energy   TOTEN  =      -356.23547128 eV
  energy  without entropy=     -356.23547128  energy(sigma->0) =     -356.23547128
  Edisp (eV):   -3.04538
  in kB      -2.44036    -2.07694    -2.40617     0.01028    -0.16679    -0.03731
  external pressure =       -2.31 kB  Pullay stress =        0.00 kB
 VOLUME and BASIS-vectors are now :
 -----------------------------------------------------------------------------
  energy-cutoff  :      600.00
  volume of cell :      395.91
      direct lattice vectors                 reciprocal lattice vectors
     7.820675599  0.004536186 -0.001932368     0.127835850  0.069569522  0.040515603
    -3.781675029  6.950506407 -0.002709228    -0.000063946  0.143870382  0.078928904
    -0.133795896 -3.995688870  7.283171306     0.000033894  0.000071976  0.137342936
  length of vectors
     7.820677153  7.912686817  8.308310006     0.151074276  0.164098942  0.137342959

VASP's OUTCAR for polymorph F1, relaxed in r2SCAN+rVV10
  FREE ENERGIE OF THE ION-ELECTRON SYSTEM (eV)
  ---------------------------------------------------
  free  energy   TOTEN  =      -346.80154811 eV
  energy  without entropy=     -346.80154811  energy(sigma->0) =     -346.80154811
  in kB      -1.63868    -2.50958    -1.92746    -0.01287     0.39385     0.04963
  external pressure =       -2.03 kB  Pullay stress =        0.00 kB
 VOLUME and BASIS-vectors are now :
 -----------------------------------------------------------------------------
  energy-cutoff  :      600.00
  volume of cell :      395.08
      direct lattice vectors                 reciprocal lattice vectors
     7.807971510 -0.023183120  0.010766702     0.128223192  0.069145392  0.040864818
    -3.758967535  6.958891902  0.019858317     0.000317086  0.143645875  0.079352051
    -0.151409514 -4.014769137  7.268281404    -0.000190807 -0.000494895  0.137306767
  length of vectors
     7.808013350  7.909260888  8.304770354     0.151301703  0.164106630  0.137307792

VASP's OUTCAR for polymorph S7, relaxed in r2SCAN+D3(BJ)
  FREE ENERGIE OF THE ION-ELECTRON SYSTEM (eV)
  ---------------------------------------------------
  free  energy   TOTEN  =      -355.75745717 eV
  energy  without entropy=     -355.75745717  energy(sigma->0) =     -355.75745717
 Edisp (eV)   -2.60583
  in kB      -0.97029    -0.88159    -1.17362     0.00000     0.00000    -0.03834
  external pressure =       -1.01 kB  Pullay stress =        0.00 kB
 VOLUME and BASIS-vectors are now :
 -----------------------------------------------------------------------------
  energy-cutoff  :      600.00
  volume of cell :      496.12
      direct lattice vectors                 reciprocal lattice vectors
     0.000000000 -5.078997141  0.000000000     0.000000000 -0.196889262  0.000000000
    -8.330729450 -0.000000000 -0.000675967    -0.120036947 -0.000000000 -0.006911108
     0.675083428  0.000000000-11.725320281     0.000006920  0.000000000 -0.085285118
  length of vectors
     5.078997141  8.330729478 11.744738112     0.196889262  0.120235735  0.085285119

VASP's OUTCAR for polymorph S7, relaxed in r2SCAN+D4
  FREE ENERGIE OF THE ION-ELECTRON SYSTEM (eV)
  ---------------------------------------------------
  free  energy   TOTEN  =      -355.62628047 eV
  energy  without entropy=     -355.62628047  energy(sigma->0) =     -355.62628047
  Edisp (eV):   -2.46936
  in kB      -1.14324    -1.09107    -1.24271     0.00000     0.00000    -0.03562
  external pressure =       -1.16 kB  Pullay stress =        0.00 kB
 VOLUME and BASIS-vectors are now :
 -----------------------------------------------------------------------------
  energy-cutoff  :      600.00
  volume of cell :      497.21
      direct lattice vectors                 reciprocal lattice vectors
     0.000000000 -5.078575471  0.000000000     0.000000000 -0.196905610  0.000000000
    -8.337193887  0.000000000  0.003574579    -0.119947419 -0.000000000 -0.006961948
     0.681605114 -0.000000000-11.743376657    -0.000036511 -0.000000000 -0.085156503
  length of vectors
     5.078575471  8.337194654 11.763140773     0.196905610  0.120149290  0.085156511

VASP's OUTCAR for polymorph S7, relaxed in r2SCAN+rVV10
  FREE ENERGIE OF THE ION-ELECTRON SYSTEM (eV)
  ---------------------------------------------------
  free  energy   TOTEN  =      -346.00123709 eV
  energy  without entropy=     -346.00123709  energy(sigma->0) =     -346.00123709
  in kB      -1.75047    -1.86132    -2.17794     0.00000     0.00000     0.07051
  external pressure =       -1.93 kB  Pullay stress =        0.00 kB
 VOLUME and BASIS-vectors are now :
 -----------------------------------------------------------------------------
  energy-cutoff  :      600.00
  volume of cell :      496.60
      direct lattice vectors                 reciprocal lattice vectors
     0.000000000 -5.079574241  0.000000000     0.000000000 -0.196866893  0.000000000
    -8.324171586 -0.000000000 -0.020510719    -0.120114320 -0.000000000 -0.007205522
     0.704444290  0.000000000-11.742916282     0.000209797  0.000000000 -0.085145136
  length of vectors
     5.079574241  8.324196855 11.764026715     0.196866893  0.120330251  0.085145395

VASP's OUTCAR for polymorph S11, relaxed in r2SCAN+D3(BJ)
  FREE ENERGIE OF THE ION-ELECTRON SYSTEM (eV)
  ---------------------------------------------------
  free  energy   TOTEN  =      -355.75282347 eV
  energy  without entropy=     -355.75282347  energy(sigma->0) =     -355.75282347
 Edisp (eV)   -2.56554
  in kB      -1.77393    -1.78835    -2.00581     0.00348     0.01913    -0.08598
  external pressure =       -1.86 kB  Pullay stress =        0.00 kB
 VOLUME and BASIS-vectors are now :
 -----------------------------------------------------------------------------
  energy-cutoff  :      600.00
  volume of cell :      503.53
      direct lattice vectors                 reciprocal lattice vectors
     4.893383592  0.000068879 -0.002456567     0.204374096  0.000114306  0.032914831
    -0.004594127  8.382504916 -0.000584765     0.000011931  0.119297981  0.027111550
    -1.975620939 -2.789788026 12.276673500     0.000040896  0.000005705  0.081463168
  length of vectors
     4.893384209  8.382506195 12.743732089     0.207007658  0.122339873  0.081463178

VASP's OUTCAR for polymorph S11, relaxed in r2SCAN+D4
  FREE ENERGIE OF THE ION-ELECTRON SYSTEM (eV)
  ---------------------------------------------------
  free  energy   TOTEN  =      -355.62633121 eV
  energy  without entropy=     -355.62633121  energy(sigma->0) =     -355.62633121
  Edisp (eV):   -2.43515
  in kB      -1.78777    -1.81674    -1.94184    -0.01120     0.02068    -0.05043
  external pressure =       -1.85 kB  Pullay stress =        0.00 kB
 VOLUME and BASIS-vectors are now :
 -----------------------------------------------------------------------------
  energy-cutoff  :      600.00
  volume of cell :      504.36
      direct lattice vectors                 reciprocal lattice vectors
     4.894918826  0.000108606 -0.002219806     0.204308385  0.000111543  0.032873584
    -0.004527583  8.385813513 -0.000315093     0.000009636  0.119250038  0.027081907
    -1.975666220 -2.790508521 12.288177669     0.000036908  0.000003078  0.081385665
  length of vectors
     4.894919331  8.385814741 12.754979625     0.206936225  0.122286554  0.081385673

VASP's OUTCAR for polymorph S11, relaxed in r2SCAN+rVV10
  FREE ENERGIE OF THE ION-ELECTRON SYSTEM (eV)
  ---------------------------------------------------
  free  energy   TOTEN  =      -345.98783518 eV
  energy  without entropy=     -345.98783518  energy(sigma->0) =     -345.98783518
  in kB      -1.32205    -1.31255    -1.56645    -0.02642     0.00907    -0.03364
  external pressure =       -1.40 kB  Pullay stress =        0.00 kB
 VOLUME and BASIS-vectors are now :
 -----------------------------------------------------------------------------
  energy-cutoff  :      600.00
  volume of cell :      503.77
      direct lattice vectors                 reciprocal lattice vectors
     4.891417581 -0.000085326 -0.007172178     0.204487301  0.000115086  0.032454227
    -0.004566475  8.375174026 -0.000926923     0.000041734  0.119403520  0.027041944
    -1.950631743 -2.785054355 12.300399170     0.000119237  0.000009065  0.081319136
  length of vectors
     4.891422840  8.375175322 12.761712726     0.207046725  0.122427403  0.081319224

VASP's OUTCAR for polymorph S10, relaxed in r2SCAN+D3(BJ)
  FREE ENERGIE OF THE ION-ELECTRON SYSTEM (eV)
  ---------------------------------------------------
  free  energy   TOTEN  =      -355.80868320 eV
  energy  without entropy=     -355.80868320  energy(sigma->0) =     -355.80868320
 Edisp (eV)   -2.62913
  in kB      -1.99058    -2.03299    -1.97277     0.02138     0.11120    -0.04977
  external pressure =       -2.00 kB  Pullay stress =        0.00 kB
 VOLUME and BASIS-vectors are now :
 -----------------------------------------------------------------------------
  energy-cutoff  :      600.00
  volume of cell :      491.23
      direct lattice vectors                 reciprocal lattice vectors
     4.918328295  0.001076192  0.001235514     0.203319812  0.000377305  0.004863649
    -0.015833881  8.478700258  0.004171698    -0.000029428  0.117935457  0.014418199
    -0.279097451 -1.440123359 11.779098705    -0.000021316 -0.000041808  0.084890522
  length of vectors
     4.918328568  8.478716069 11.870089174     0.203378326  0.118813540  0.084890535

VASP's OUTCAR for polymorph S10, relaxed in r2SCAN+D4
  FREE ENERGIE OF THE ION-ELECTRON SYSTEM (eV)
  ---------------------------------------------------
  free  energy   TOTEN  =      -355.66846441 eV
  energy  without entropy=     -355.66846441  energy(sigma->0) =     -355.66846441
  Edisp (eV):   -2.48453
  in kB      -1.95218    -1.95969    -1.85241     0.02030     0.09681    -0.05473
  external pressure =       -1.92 kB  Pullay stress =        0.00 kB
 VOLUME and BASIS-vectors are now :
 -----------------------------------------------------------------------------
  energy-cutoff  :      600.00
  volume of cell :      492.11
      direct lattice vectors                 reciprocal lattice vectors
     4.919715396  0.001096462  0.001620470     0.203262112  0.000376325  0.004842813
    -0.015803935  8.482731121  0.004145344    -0.000031016  0.117879464  0.014403870
    -0.278260950 -1.440846607 11.791108330    -0.000027924 -0.000041494  0.084803940
  length of vectors
     4.919715785  8.482746856 11.882074892     0.203320143  0.118756223  0.084803955

VASP's OUTCAR for polymorph S10, relaxed in r2SCAN+rVV10
  FREE ENERGIE OF THE ION-ELECTRON SYSTEM (eV)
  ---------------------------------------------------
  free  energy   TOTEN  =      -346.04412160 eV
  energy  without entropy=     -346.04412160  energy(sigma->0) =     -346.04412160
  in kB      -1.21867    -1.28086    -1.48191    -0.02396    -0.04333     0.01888
  external pressure =       -1.33 kB  Pullay stress =        0.00 kB
 VOLUME and BASIS-vectors are now :
 -----------------------------------------------------------------------------
  energy-cutoff  :      600.00
  volume of cell :      490.77
      direct lattice vectors                 reciprocal lattice vectors
     4.917353385 -0.000030559 -0.000198077     0.203361627  0.000426996  0.004907840
    -0.017631653  8.474897271 -0.006753134     0.000001313  0.118006997  0.014386545
    -0.281219499 -1.435829463 11.777552809     0.000003421  0.000067671  0.084915614
  length of vectors
     4.917353389  8.474918302 11.868084969     0.203421288  0.118880713  0.084915641

VASP's OUTCAR for polymorph S13, relaxed in r2SCAN+D3(BJ)
  FREE ENERGIE OF THE ION-ELECTRON SYSTEM (eV)
  ---------------------------------------------------
  free  energy   TOTEN  =      -355.80194409 eV
  energy  without entropy=     -355.80194409  energy(sigma->0) =     -355.80194409
 Edisp (eV)   -2.65098
  in kB      -1.33667    -1.46305    -1.62353     0.00000     0.00000    -0.04162
  external pressure =       -1.47 kB  Pullay stress =        0.00 kB
 VOLUME and BASIS-vectors are now :
 -----------------------------------------------------------------------------
  energy-cutoff  :      600.00
  volume of cell :      487.28
      direct lattice vectors                 reciprocal lattice vectors
     0.000000000 -5.066712177  0.000000000     0.000000000 -0.197366648  0.000000000
    -8.342383802  0.000000000  0.007212145    -0.119875181  0.000000000 -0.006207178
     0.596965984  0.000000000-11.528814650    -0.000074991  0.000000000 -0.086743069
  length of vectors
     5.066712177  8.342386919 11.544259856     0.197366648  0.120035778  0.086743102

VASP's OUTCAR for polymorph S13, relaxed in r2SCAN+D4
  FREE ENERGIE OF THE ION-ELECTRON SYSTEM (eV)
  ---------------------------------------------------
  free  energy   TOTEN  =      -355.65941402 eV
  energy  without entropy=     -355.65941402  energy(sigma->0) =     -355.65941402
  Edisp (eV):   -2.50179
  in kB      -1.69942    -1.83305    -1.84616     0.00000     0.00000     0.00086
  external pressure =       -1.79 kB  Pullay stress =        0.00 kB
 VOLUME and BASIS-vectors are now :
 -----------------------------------------------------------------------------
  energy-cutoff  :      600.00
  volume of cell :      488.51
      direct lattice vectors                 reciprocal lattice vectors
     0.000000000 -5.068396532 -0.000000000     0.000000000 -0.197301058  0.000000000
    -8.348067392  0.000000000  0.010509672    -0.119796066  0.000000000 -0.006245153
     0.601929200 -0.000000000-11.546353657    -0.000109040  0.000000000 -0.086613113
  length of vectors
     5.068396532  8.348074008 11.562032759     0.197301058  0.119958741  0.086613182

VASP's OUTCAR for polymorph S13, relaxed in r2SCAN+rVV10
  FREE ENERGIE OF THE ION-ELECTRON SYSTEM (eV)
  ---------------------------------------------------
  free  energy   TOTEN  =      -346.04783632 eV
  energy  without entropy=     -346.04783632  energy(sigma->0) =     -346.04783632
  in kB      -2.47451    -2.50345    -2.35315    -0.00234    -0.05882    -0.05635
  external pressure =       -2.44 kB  Pullay stress =        0.00 kB
 VOLUME and BASIS-vectors are now :
 -----------------------------------------------------------------------------
  energy-cutoff  :      600.00
  volume of cell :      487.52
      direct lattice vectors                 reciprocal lattice vectors
     5.070897152 -0.002501036 -0.079238498     0.197155695 -0.000114171 -0.003072530
     0.004664717  8.334490594 -0.010376845    -0.000038474  0.119975579 -0.006248989
     0.180059894  0.600688057 11.531620702     0.001354703  0.000107177  0.086691344
  length of vectors
     5.071516826  8.334498360 11.548658957     0.197179668  0.120138216  0.086701994

VASP's OUTCAR for polymorph S15, relaxed in r2SCAN+D3(BJ)
  FREE ENERGIE OF THE ION-ELECTRON SYSTEM (eV)
  ---------------------------------------------------
  free  energy   TOTEN  =      -355.80683796 eV
  energy  without entropy=     -355.80683796  energy(sigma->0) =     -355.80683796
 Edisp (eV)   -2.62774
  in kB      -2.43894    -2.25398    -2.17489    -0.07272     0.04625    -0.05515
  external pressure =       -2.29 kB  Pullay stress =        0.00 kB
 VOLUME and BASIS-vectors are now :
 -----------------------------------------------------------------------------
  energy-cutoff  :      600.00
  volume of cell :      491.48
      direct lattice vectors                 reciprocal lattice vectors
     4.918252939  0.007027957 -0.006066489     0.203329297  0.000602135  0.004803831
    -0.026958791  8.481547509  0.077952827    -0.000149259  0.117760845  0.015416712
    -0.273471377 -1.540990706 11.768238652     0.000105804 -0.000779738  0.084874839
  length of vectors
     4.918261702  8.481948571 11.871852422     0.203386927  0.118765794  0.084878487

VASP's OUTCAR for polymorph S15, relaxed in r2SCAN+D4
  FREE ENERGIE OF THE ION-ELECTRON SYSTEM (eV)
  ---------------------------------------------------
  free  energy   TOTEN  =      -355.54520102 eV
  energy  without entropy=     -355.54520102  energy(sigma->0) =     -355.54520102
  Edisp (eV):   -2.43750
  in kB      -1.90535    -2.03491    -1.94966     0.02118     0.06010     0.03725
  external pressure =       -1.96 kB  Pullay stress =        0.00 kB
 VOLUME and BASIS-vectors are now :
 -----------------------------------------------------------------------------
  energy-cutoff  :      600.00
  volume of cell :      503.91
      direct lattice vectors                 reciprocal lattice vectors
     4.921646742  0.002960926  0.001465598     0.203182233  0.000805057  0.004393863
    -0.034017656  8.504270871  0.014875304    -0.000075479  0.117559753  0.015962706
    -0.253817188 -1.634533713 12.036569635    -0.000024647 -0.000145383  0.083059887
  length of vectors
     4.921647851  8.504351917 12.149696794     0.203231331  0.118638565  0.083060018

VASP's OUTCAR for polymorph S15, relaxed in r2SCAN+rVV10
  FREE ENERGIE OF THE ION-ELECTRON SYSTEM (eV)
  ---------------------------------------------------
  free  energy   TOTEN  =      -345.89889753 eV
  energy  without entropy=     -345.89889753  energy(sigma->0) =     -345.89889753
  in kB      -2.54222    -2.22432    -3.33387    -0.12072    -0.04148     0.09717
  external pressure =       -2.70 kB  Pullay stress =        0.00 kB
 VOLUME and BASIS-vectors are now :
 -----------------------------------------------------------------------------
  energy-cutoff  :      600.00
  volume of cell :      503.77
      direct lattice vectors                 reciprocal lattice vectors
     4.916905790 -0.002541817 -0.001737159     0.203381919  0.000838715  0.004377671
    -0.034710275  8.501312583 -0.016158960     0.000066452  0.117659442  0.015928253
    -0.252751462 -1.631841918 12.055207781     0.000029396  0.000157833  0.082973683
  length of vectors
     4.916906754  8.501398800 12.167778186     0.203430756  0.118732716  0.082973838

VASP's OUTCAR for Mg2P2O7 (P2_1/c), relaxed in r2SCAN+D3(BJ)
  FREE ENERGIE OF THE ION-ELECTRON SYSTEM (eV)
  ---------------------------------------------------
  free  energy   TOTEN  =      -399.96333043 eV
  energy  without entropy=     -399.96333043  energy(sigma->0) =     -399.96333043
 Edisp (eV)   -4.02174
  in kB      -2.24389    -2.45149    -2.43282     0.00000     0.00000     0.07369
  external pressure =       -2.38 kB  Pullay stress =        0.00 kB
 VOLUME and BASIS-vectors are now :
 -----------------------------------------------------------------------------
  energy-cutoff  :      600.00
  volume of cell :      470.80
      direct lattice vectors                 reciprocal lattice vectors
     6.920879548  0.000000000 -0.001776950     0.144475619  0.000000000 -0.057201136
     0.000000000  8.244363926  0.000000000     0.000000000  0.121294985  0.000000000
     3.266493128  0.000000000  8.250336468     0.000031117  0.000000000  0.121194858
  length of vectors
     6.920879776  8.244363926  8.873445170     0.155387176  0.121294985  0.121194862

VASP's OUTCAR for Mg2P2O7 (P2_1/c), relaxed in r2SCAN+D4
  FREE ENERGIE OF THE ION-ELECTRON SYSTEM (eV)
  ---------------------------------------------------
  free  energy   TOTEN  =      -399.48079253 eV
  energy  without entropy=     -399.48079253  energy(sigma->0) =     -399.48079253
  Edisp (eV):   -3.53410
  in kB      -2.21849    -2.37129    -2.34828     0.00000     0.00000     0.08429
  external pressure =       -2.31 kB  Pullay stress =        0.00 kB
 VOLUME and BASIS-vectors are now :
 -----------------------------------------------------------------------------
  energy-cutoff  :      600.00
  volume of cell :      471.40
      direct lattice vectors                 reciprocal lattice vectors
     6.923022086  0.000000000  0.000247930     0.144447638  0.000000000 -0.057212873
     0.000000000  8.247885598  0.000000000     0.000000000  0.121243195  0.000000000
     3.269918217  0.000000000  8.255693880    -0.000004338  0.000000000  0.121130240
  length of vectors
     6.923022091  8.247885598  8.879687302     0.155365481  0.121243195  0.121130241

VASP's OUTCAR for Mg2P2O7 (P2_1/c), relaxed in r2SCAN+rVV10
  FREE ENERGIE OF THE ION-ELECTRON SYSTEM (eV)
  ---------------------------------------------------
  free  energy   TOTEN  =      -388.79190575 eV
  energy  without entropy=     -388.79190575  energy(sigma->0) =     -388.79190575
  in kB      -2.07279    -2.30579    -2.14668     0.00000     0.00000     0.05998
  external pressure =       -2.18 kB  Pullay stress =        0.00 kB
 VOLUME and BASIS-vectors are now :
 -----------------------------------------------------------------------------
  energy-cutoff  :      600.00
  volume of cell :      471.84
      direct lattice vectors                 reciprocal lattice vectors
     6.927241735 -0.000000000 -0.005075226     0.144315611  0.000000000 -0.057312384
     0.000000000  8.250431598  0.000000000     0.000000000  0.121205780  0.000000000
     3.277663725 -0.000000000  8.253330520     0.000088744 -0.000000000  0.121127965
  length of vectors
     6.927243594  8.250431598  8.880345948     0.155279442  0.121205780  0.121127997

VASP's OUTCAR for SbPO5, relaxed in r2SCAN+D3(BJ)
  FREE ENERGIE OF THE ION-ELECTRON SYSTEM (eV)
  ---------------------------------------------------
  free  energy   TOTEN  =      -157.86276935 eV
  energy  without entropy=     -157.86276935  energy(sigma->0) =     -157.86276935
 Edisp (eV)   -1.19069
  in kB      -1.82732    -2.03021    -2.24046     0.00000     0.00000    -0.02571
  external pressure =       -2.03 kB  Pullay stress =        0.00 kB
 VOLUME and BASIS-vectors are now :
 -----------------------------------------------------------------------------
  energy-cutoff  :      600.00
  volume of cell :      172.55
      direct lattice vectors                 reciprocal lattice vectors
     3.383497369 -4.025023849 -0.000260327     0.147781593 -0.124222866  0.071566619
     3.383497369  4.025023849 -0.000260327     0.147781593  0.124222866  0.071566619
    -3.067999921 -0.000000000  6.335270847     0.000012145  0.000000000  0.157852330
  length of vectors
     5.258219423  5.258219423  7.039053929     0.205894392  0.205894392  0.157852330

VASP's OUTCAR for SbPO5, relaxed in r2SCAN+D4
  FREE ENERGIE OF THE ION-ELECTRON SYSTEM (eV)
  ---------------------------------------------------
  free  energy   TOTEN  =      -157.86318045 eV
  energy  without entropy=     -157.86318045  energy(sigma->0) =     -157.86318045
  Edisp (eV):   -1.19016
  in kB      -1.79649    -2.01074    -2.28639     0.00000     0.00000    -0.05361
  external pressure =       -2.03 kB  Pullay stress =        0.00 kB
 VOLUME and BASIS-vectors are now :
 -----------------------------------------------------------------------------
  energy-cutoff  :      600.00
  volume of cell :      172.71
      direct lattice vectors                 reciprocal lattice vectors
     3.384922721 -4.026051085 -0.000601056     0.147726567 -0.124191171  0.071565174
     3.384922721  4.026051085 -0.000601056     0.147726567  0.124191171  0.071565174
    -3.069931331 -0.000000000  6.337026712     0.000028023  0.000000000  0.157816287
  length of vectors
     5.259922958  5.259922958  7.041476118     0.205835274  0.205835274  0.157816290

VASP's OUTCAR for SbPO5, relaxed in r2SCAN+rVV10
  FREE ENERGIE OF THE ION-ELECTRON SYSTEM (eV)
  ---------------------------------------------------
  free  energy   TOTEN  =      -153.72476833 eV
  energy  without entropy=     -153.72476833  energy(sigma->0) =     -153.72476833
  in kB      -1.41610    -1.78750    -1.90037     0.00000     0.00000     0.34310
  external pressure =       -1.70 kB  Pullay stress =        0.00 kB
 VOLUME and BASIS-vectors are now :
 -----------------------------------------------------------------------------
  energy-cutoff  :      600.00
  volume of cell :      172.24
      direct lattice vectors                 reciprocal lattice vectors
     3.375861027 -4.028263457 -0.000408327     0.148119018 -0.124122964  0.071562908
     3.375861027  4.028263457 -0.000408327     0.148119018  0.124122964  0.071562908
    -3.059823442 -0.000000000  6.333141761     0.000019100  0.000000000  0.157908741
  length of vectors
     5.255791503  5.255791503  7.033576904     0.206075238  0.206075238  0.157908742

VASP's OUTCAR for Mg2P2O7 (C2/m), relaxed in r2SCAN+D3(BJ)
  FREE ENERGIE OF THE ION-ELECTRON SYSTEM (eV)
  ---------------------------------------------------
  free  energy   TOTEN  =       -99.95727249 eV
  energy  without entropy=      -99.95727249  energy(sigma->0) =      -99.95727249
 Edisp (eV)   -1.02513
  in kB      -2.04147    -2.35819    -2.34911     0.00000    -0.00000    -0.12030
  external pressure =       -2.25 kB  Pullay stress =        0.00 kB
 VOLUME and BASIS-vectors are now :
 -----------------------------------------------------------------------------
  energy-cutoff  :      600.00
  volume of cell :      115.46
      direct lattice vectors                 reciprocal lattice vectors
    -1.051064958  0.000000000  4.362461806     0.000028313 -0.000000000  0.229235189
     3.212498920 -4.119430116 -0.000396771     0.155646707 -0.121376012  0.037500569
     3.212498920  4.119430116 -0.000396771     0.155646707  0.121376012  0.037500569
  length of vectors
     4.487294346  5.223969176  5.223969176     0.229235191  0.200908752  0.200908752

VASP's OUTCAR for Mg2P2O7 (C2/m), relaxed in r2SCAN+D4
  FREE ENERGIE OF THE ION-ELECTRON SYSTEM (eV)
  ---------------------------------------------------
  free  energy   TOTEN  =       -99.83124327 eV
  energy  without entropy=      -99.83124327  energy(sigma->0) =      -99.83124327
  Edisp (eV):   -0.89787
  in kB      -1.99509    -2.31890    -2.31682     0.00000    -0.00000    -0.13147
  external pressure =       -2.21 kB  Pullay stress =        0.00 kB
 VOLUME and BASIS-vectors are now :
 -----------------------------------------------------------------------------
  energy-cutoff  :      600.00
  volume of cell :      115.60
      direct lattice vectors                 reciprocal lattice vectors
    -1.052701410  0.000000000  4.363194339     0.000081227 -0.000000000  0.229209481
     3.214421752 -4.121562886 -0.001139129     0.155562273 -0.121313204  0.037532278
     3.214421752  4.121562886 -0.001139129     0.155562273  0.121313204  0.037532278
  length of vectors
     4.488390034  5.226833566  5.226833566     0.229209495  0.200811320  0.200811320

VASP's OUTCAR for Mg2P2O7 (C2/m), relaxed in r2SCAN+rVV10
  FREE ENERGIE OF THE ION-ELECTRON SYSTEM (eV)
  ---------------------------------------------------
  free  energy   TOTEN  =       -97.16432281 eV
  energy  without entropy=      -97.16432281  energy(sigma->0) =      -97.16432281
  in kB      -2.29226    -2.65239    -2.72131     0.00000     0.00000    -0.03476
  external pressure =       -2.56 kB  Pullay stress =        0.00 kB
 VOLUME and BASIS-vectors are now :
 -----------------------------------------------------------------------------
  energy-cutoff  :      600.00
  volume of cell :      115.71
      direct lattice vectors                 reciprocal lattice vectors
    -1.052507939 -0.000000000  4.364161066    -0.000055557  0.000000000  0.229125715
     3.215320557 -4.122959116  0.000779626     0.155496397 -0.121272122  0.037501181
     3.215320557  4.122959116  0.000779626     0.155496397  0.121272122  0.037501181
  length of vectors
     4.489284439  5.228487235  5.228487235     0.229125722  0.200729658  0.200729658
